# More states and competing phases in DFT: HfMo3F22

DFT here is VASP in r²SCAN+rVV10.

S4, as DFT relaxed it:
P1; a 4.963, b 12.366, c 12.751, α 68.2, β 81.9, γ 82.3
Hf 0.789 0.476 0.027
Hf 0.365 0.327 0.953
Mo 0.897 0.265 0.423
Mo 0.619 0.812 0.692
Mo 0.534 0.991 0.288
Mo 0.255 0.538 0.557
Mo 0.989 0.080 0.829
Mo 0.164 0.723 0.151
F 0.521 0.787 0.570
F 0.590 0.200 0.508
F 0.929 0.874 0.606
F 0.709 0.410 0.384
F 0.000 0.286 0.547
F 0.722 0.837 0.812
F 0.911 0.476 0.160
F 0.805 0.666 0.738
F 0.244 0.327 0.819
F 0.308 0.750 0.776
F 0.857 0.661 0.238
F 0.685 0.014 0.914
F 0.175 0.935 0.871
F 0.561 0.180 0.014
F 0.207 0.327 0.339
F 0.472 0.377 0.089
F 0.977 0.869 0.110
F 0.798 0.225 0.790
F 0.359 0.557 0.681
F 0.633 0.016 0.410
F 0.443 0.393 0.596
F 0.720 0.846 0.334
F 0.072 0.684 0.515
F 0.348 0.137 0.242
F 0.945 0.476 0.641
F 0.844 0.053 0.204
F 0.099 0.102 0.950
F 0.357 0.579 0.189
F 0.593 0.623 0.966
F 0.055 0.702 0.029
F 0.296 0.142 0.741
F 0.269 0.741 0.276
F 0.883 0.062 0.705
F 0.467 0.791 0.067
F 0.081 0.119 0.465
F 0.146 0.499 0.927
F 0.794 0.246 0.299
F 0.434 0.957 0.647
F 0.151 0.518 0.433
F 0.431 0.966 0.168
F 0.225 0.930 0.375
F 0.562 0.603 0.472
F 0.009 0.304 0.053
F 0.683 0.427 0.891
Hf has 6 F at 1.89–2.19 Å; Mo has 6 F at 1.83–1.84 Å.

The relaxation of S4 on the coarser k-mesh, printed by the script:
step   energy/eV  volume/Å³  force/(eV/Å)  pressure/GPa  cycles
   1  -531.08452    741.937        0.5288         2.056      12
   2  -531.10936    727.197        0.5504         2.411      13
   3  -531.25337     712.76        0.0384         0.025      12
   4   -531.2522    716.409        0.0183        -0.098      14

VASP's OSZICAR for S4, on the final 5×2×2 k-mesh:
       N       E                     dE             d eps       ncg     rms          rms(c)
DAV:   1    -0.531457220389E+03   -0.53146E+03   -0.96727E+00  8346   0.183E+01    0.504E+01
DAV:   2    -0.531255553078E+03    0.20167E+00   -0.56463E-01  9783   0.650E+00    0.340E+01
DAV:   3    -0.531422068923E+03   -0.16652E+00   -0.64908E-01 10263   0.546E+00    0.423E+00
DAV:   4    -0.531250366899E+03    0.17170E+00   -0.26624E-01  9549   0.419E+00    0.126E+00
DAV:   5    -0.531252459454E+03   -0.20926E-02   -0.46564E-02  9819   0.100E+00    0.752E-01
DAV:   6    -0.531252553750E+03   -0.94296E-04   -0.20160E-03  9720   0.266E-01    0.414E-01
DAV:   7    -0.531252481339E+03    0.72411E-04   -0.25970E-04  8892   0.758E-02    0.758E-02
DAV:   8    -0.531252471430E+03    0.99098E-05   -0.20618E-05  4770   0.349E-02
   1 F= -.53125247E+03 E0= -.53125247E+03  d E =-.104016E-57

S6, as DFT relaxed it:
P1; a 5.234, b 7.324, c 19.211, α 99.8, β 92.0, γ 98.0
Hf 0.234 0.150 0.487
Hf 0.684 0.975 0.378
Mo 0.649 0.755 0.864
Mo 0.585 0.640 0.604
Mo 0.700 0.880 0.123
Mo 0.123 0.195 0.735
Mo 0.173 0.318 0.994
Mo 0.225 0.443 0.254
F 0.420 0.677 0.524
F 0.281 0.589 0.645
F 0.653 0.002 0.902
F 0.342 0.696 0.903
F 0.953 0.813 0.823
F 0.642 0.508 0.825
F 0.890 0.684 0.563
F 0.610 0.883 0.646
F 0.006 0.939 0.083
F 0.431 0.260 0.698
F 0.392 0.818 0.161
F 0.815 0.134 0.774
F 0.296 0.159 0.815
F 0.701 0.127 0.160
F 0.698 0.633 0.084
F 0.951 0.226 0.654
F 0.557 0.223 0.436
F 0.763 0.732 0.347
F 0.353 0.901 0.425
F 0.536 0.382 0.562
F 0.303 0.041 0.567
F 0.045 0.127 0.383
F 0.059 0.359 0.513
F 0.572 0.047 0.293
F 0.920 0.390 0.294
F 0.997 0.352 0.914
F 0.479 0.379 0.954
F 0.213 0.195 0.216
F 0.246 0.695 0.290
F 0.866 0.258 0.033
F 0.177 0.565 0.032
F 0.047 0.480 0.175
F 0.876 0.847 0.202
F 0.121 0.947 0.697
F 0.474 0.789 0.784
F 0.827 0.721 0.943
F 0.875 0.984 0.479
F 0.761 0.577 0.678
F 0.530 0.494 0.212
F 0.349 0.283 0.073
F 0.170 0.072 0.955
F 0.395 0.413 0.334
F 0.525 0.912 0.042
F 0.120 0.441 0.773
Hf has 6 F at 1.89–2.18 Å; Mo has 6 F at 1.81–1.91 Å.

The relaxation of S6 on the coarser k-mesh, printed by the script:
step   energy/eV  volume/Å³  force/(eV/Å)  pressure/GPa  cycles
   1  -531.04828    741.973        0.5421         2.062      12
   2  -531.06606    727.231         0.553         2.506      11
   3  -531.19846    722.888        0.1052        -0.203      12
   4  -531.18554    718.115        0.0981        -0.158      12
   5  -531.20203    717.745        0.0478          0.06      13
   6  -531.20151     717.28        0.0136         0.054      13

VASP's OSZICAR for S6, on the final 5×3×2 k-mesh:
       N       E                     dE             d eps       ncg     rms          rms(c)
DAV:   1    -0.531439352656E+03   -0.53144E+03   -0.11421E+01 11115   0.211E+01    0.538E+01
DAV:   2    -0.531195695062E+03    0.24366E+00   -0.91006E-01 11950   0.888E+00    0.339E+01
DAV:   3    -0.531223404614E+03   -0.27710E-01   -0.40481E-01 12675   0.313E+00    0.138E+00
DAV:   4    -0.531204510984E+03    0.18894E-01   -0.71866E-02 13380   0.226E+00    0.630E-01
DAV:   5    -0.531202226987E+03    0.22840E-02   -0.12924E-02 12760   0.760E-01    0.436E-01
DAV:   6    -0.531202074521E+03    0.15247E-03   -0.21594E-03 13220   0.267E-01    0.120E-01
DAV:   7    -0.531202060811E+03    0.13710E-04   -0.16567E-04 12220   0.109E-01    0.345E-02
DAV:   8    -0.531202045653E+03    0.15158E-04   -0.40427E-05  7100   0.465E-02
   1 F= -.53120205E+03 E0= -.53120205E+03  d E =-.241104E-17

S7, as DFT relaxed it:
P1; a 5.003, b 10.885, c 13.483, α 101.9, β 93.0, γ 97.8
Hf 0.659 0.032 0.919
Hf 0.161 0.959 0.070
Mo 0.154 0.427 0.131
Mo 0.162 0.157 0.671
Mo 0.665 0.563 0.858
Mo 0.659 0.834 0.318
Mo 0.655 0.294 0.402
Mo 0.164 0.697 0.587
F 0.553 0.350 0.530
F 0.824 0.607 0.548
F 0.991 0.927 0.363
F 0.559 0.616 0.986
F 0.035 0.563 0.092
F 0.274 0.099 0.545
F 0.282 0.810 0.092
F 0.323 0.740 0.279
F 0.772 0.510 0.731
F 0.299 0.922 0.916
F 0.755 0.238 0.274
F 0.799 0.886 0.991
F 0.783 0.957 0.795
F 0.502 0.788 0.623
F 0.045 0.209 0.797
F 0.819 0.333 0.091
F 0.037 0.034 0.194
F 0.270 0.290 0.170
F 0.278 0.022 0.715
F 0.828 0.065 0.627
F 0.049 0.481 0.258
F 0.492 0.519 0.170
F 0.499 0.249 0.710
F 0.055 0.295 0.632
F 0.260 0.374 0.003
F 0.540 0.181 0.897
F 0.545 0.891 0.444
F 0.768 0.696 0.357
F 0.000 0.658 0.898
F 0.550 0.701 0.819
F 0.540 0.967 0.273
F 0.778 0.782 0.192
F 0.784 0.427 0.897
F 0.328 0.472 0.819
F 0.773 0.158 0.443
F 0.319 0.201 0.366
F 0.065 0.752 0.715
F 0.274 0.559 0.626
F 0.994 0.385 0.441
F 0.542 0.431 0.363
F 0.050 0.834 0.547
F 0.266 0.641 0.459
F 0.021 0.105 0.998
F 0.521 0.069 0.072
Hf has 6 F at 1.88–2.19 Å; Mo has 6 F at 1.83–1.84 Å.

The relaxation of S7 on the coarser k-mesh, printed by the script:
step   energy/eV  volume/Å³  force/(eV/Å)  pressure/GPa  cycles
   1  -531.08254    735.546        0.5316         2.095      12
   2  -531.10412    720.932         0.549         2.527      11
   3  -531.24496    713.398        0.0305        -0.144      14
   4  -531.24322    709.432        0.0341        -0.071      13

VASP's OSZICAR for S7, on the final 5×2×2 k-mesh:
       N       E                     dE             d eps       ncg     rms          rms(c)
DAV:   1    -0.531506037200E+03   -0.53151E+03   -0.11960E+01  8655   0.220E+01    0.543E+01
DAV:   2    -0.531242521430E+03    0.26352E+00   -0.10392E+00  9252   0.968E+00    0.344E+01
DAV:   3    -0.531278654968E+03   -0.36134E-01   -0.31841E-01  9699   0.293E+00    0.131E+00
DAV:   4    -0.531250084102E+03    0.28571E-01   -0.63208E-02  9900   0.234E+00    0.101E+00
DAV:   5    -0.531245497230E+03    0.45869E-02   -0.12164E-02  9855   0.759E-01    0.438E-01
DAV:   6    -0.531245223688E+03    0.27354E-03   -0.41720E-03 10116   0.340E-01    0.102E-01
DAV:   7    -0.531245239758E+03   -0.16070E-04   -0.21196E-04  9171   0.104E-01    0.669E-02
DAV:   8    -0.531245209828E+03    0.29930E-04   -0.50807E-05  5436   0.489E-02    0.199E-02
DAV:   9    -0.531245198287E+03    0.11541E-04   -0.20111E-05  4059   0.235E-02
   1 F= -.53124520E+03 E0= -.53124520E+03  d E =-.374746E-74

S8, as DFT relaxed it:
P-1; a 4.958, b 9.367, c 16.362, α 73.4, β 86.9, γ 78.9
Hf 2i 0.750 0.037 0.426
Mo 2i 0.249 0.161 0.178
Mo 2i 0.251 0.431 0.638
Mo 2i 0.751 0.296 0.909
F 2i 0.142 0.547 0.174
F 2i 0.412 0.957 0.825
F 2i 0.869 0.992 0.739
F 2i 0.595 0.318 0.637
F 2i 0.874 0.206 0.352
F 2i 0.138 0.278 0.721
F 2i 0.136 0.087 0.096
F 2i 0.637 0.684 0.904
F 2i 0.090 0.720 0.825
F 2i 0.858 0.370 0.991
F 2i 0.905 0.818 0.091
F 2i 0.881 0.095 0.536
F 2i 0.375 0.059 0.648
F 2i 0.632 0.770 0.739
F 2i 0.358 0.861 0.009
F 2i 0.144 0.356 0.556
F 2i 0.094 0.454 0.363
F 2i 0.357 0.589 0.555
F 2i 0.593 0.590 0.091
F 2i 0.619 0.870 0.536
F 2i 0.637 0.497 0.279
F 2i 0.643 0.223 0.826
Hf has 6 F at 1.89–2.19 Å; Mo has 6 F at 1.83–1.84 Å.

The relaxation of S8 on the coarser k-mesh, printed by the script:
step   energy/eV  volume/Å³  force/(eV/Å)  pressure/GPa  cycles
   1  -531.08116    742.329        0.5274         2.057      12
   2  -531.10579    727.581        0.5477         2.419      14
   3   -531.2484    714.538        0.0298        -0.054      15

VASP's OSZICAR for S8, on the final 5×3×2 k-mesh:
       N       E                     dE             d eps       ncg     rms          rms(c)
DAV:   1    -0.531450006036E+03   -0.53145E+03   -0.10993E+01 11125   0.207E+01    0.531E+01
DAV:   2    -0.531246368320E+03    0.20364E+00   -0.77515E-01 12250   0.802E+00    0.340E+01
DAV:   3    -0.531270832490E+03   -0.24464E-01   -0.35574E-01 12515   0.297E+00    0.137E+00
DAV:   4    -0.531254928879E+03    0.15904E-01   -0.66724E-02 13730   0.213E+00    0.538E-01
DAV:   5    -0.531253415592E+03    0.15133E-02   -0.90020E-03 13130   0.596E-01    0.469E-01
DAV:   6    -0.531253270529E+03    0.14506E-03   -0.16286E-03 13510   0.226E-01    0.136E-01
DAV:   7    -0.531253253115E+03    0.17414E-04   -0.14335E-04 10460   0.931E-02    0.251E-02
DAV:   8    -0.531253238767E+03    0.14348E-04   -0.60451E-05  7990   0.443E-02
   1 F= -.53125324E+03 E0= -.53125324E+03  d E =-.319401E-52

S9, as DFT relaxed it:
P1; a 5.004, b 9.754, c 14.841, α 84.2, β 88.4, γ 79.3
Hf 0.732 0.500 0.952
Hf 0.305 0.276 0.027
Mo 0.838 0.685 0.556
Mo 0.563 0.497 0.287
Mo 0.476 0.279 0.692
Mo 0.201 0.091 0.423
Mo 0.928 0.903 0.153
Mo 0.110 0.873 0.826
F 0.768 0.328 0.266
F 0.962 0.766 0.450
F 0.438 0.416 0.393
F 0.120 0.727 0.617
F 0.629 0.853 0.578
F 0.354 0.665 0.309
F 0.556 0.642 0.494
F 0.281 0.455 0.225
F 0.918 0.049 0.362
F 0.689 0.578 0.182
F 0.904 0.041 0.848
F 0.211 0.942 0.216
F 0.595 0.373 0.069
F 0.532 0.114 0.990
F 0.709 0.603 0.660
F 0.058 0.485 0.032
F 0.976 0.788 0.930
F 0.060 0.987 0.049
F 0.410 0.923 0.401
F 0.601 0.359 0.586
F 0.154 0.216 0.138
F 0.190 0.237 0.632
F 0.990 0.259 0.445
F 0.756 0.320 0.754
F 0.329 0.173 0.319
F 0.270 0.448 0.713
F 0.801 0.825 0.260
F 0.238 0.951 0.720
F 0.134 0.734 0.131
F 0.387 0.917 0.888
F 0.715 0.072 0.172
F 0.827 0.835 0.763
F 0.650 0.858 0.092
F 0.323 0.704 0.806
F 0.048 0.516 0.534
F 0.442 0.402 0.910
F 0.505 0.661 0.989
F 0.848 0.539 0.347
F 0.482 0.133 0.485
F 0.349 0.197 0.797
F 0.685 0.111 0.670
F 0.077 0.009 0.529
F 0.883 0.560 0.840
F 0.979 0.291 0.946
Hf has 6 F at 1.88–2.19 Å; Mo has 6 F at 1.82–1.84 Å.

The relaxation of S9 on the coarser k-mesh, printed by the script:
step   energy/eV  volume/Å³  force/(eV/Å)  pressure/GPa  cycles
   1  -531.07883    735.473        0.5404          2.11      12
   2  -531.10113    720.862        0.5576         2.459      12
   3  -531.24252    708.229        0.0327        -0.015      15

VASP's OSZICAR for S9, on the final 5×3×2 k-mesh:
       N       E                     dE             d eps       ncg     rms          rms(c)
DAV:   1    -0.531637908386E+03   -0.53164E+03   -0.93851E+00 10555   0.185E+01    0.513E+01
DAV:   2    -0.531278266233E+03    0.35964E+00   -0.99099E-01 13180   0.854E+00    0.335E+01
DAV:   3    -0.531701522127E+03   -0.42326E+00   -0.12790E+00 13615   0.876E+00    0.484E+00
DAV:   4    -0.531230584925E+03    0.47094E+00   -0.58201E-01 13010   0.610E+00    0.790E-01
DAV:   5    -0.531242903351E+03   -0.12318E-01   -0.95169E-02 12820   0.138E+00    0.700E-01
DAV:   6    -0.531243017031E+03   -0.11368E-03   -0.27530E-03 13220   0.327E-01    0.593E-01
DAV:   7    -0.531242933867E+03    0.83164E-04   -0.95750E-04 12760   0.255E-01    0.350E-01
DAV:   8    -0.531242920044E+03    0.13823E-04   -0.15623E-04 10980   0.881E-02    0.722E-02
DAV:   9    -0.531242919820E+03    0.22404E-06   -0.27649E-05  6130   0.404E-02
   1 F= -.53124292E+03 E0= -.53124292E+03  d E =-.146805E-12

S12, as DFT relaxed it:
P-1; a 4.981, b 10.856, c 13.491, α 101.7, β 93.2, γ 98.0
Hf 2i 0.249 0.037 0.425
Mo 2i 0.744 0.432 0.636
Mo 2i 0.751 0.161 0.177
Mo 2i 0.245 0.298 0.908
F 2i 0.140 0.354 0.035
F 2i 0.415 0.611 0.052
F 2i 0.583 0.933 0.868
F 2i 0.146 0.621 0.490
F 2i 0.625 0.567 0.597
F 2i 0.866 0.105 0.051
F 2i 0.873 0.814 0.598
F 2i 0.913 0.744 0.784
F 2i 0.367 0.515 0.237
F 2i 0.887 0.926 0.422
F 2i 0.348 0.243 0.781
F 2i 0.387 0.890 0.496
F 2i 0.374 0.961 0.301
F 2i 0.093 0.795 0.130
F 2i 0.631 0.212 0.302
F 2i 0.860 0.295 0.677
F 2i 0.873 0.028 0.221
F 2i 0.409 0.335 0.595
F 2i 0.639 0.299 0.138
F 2i 0.083 0.524 0.677
F 2i 0.362 0.162 0.949
F 2i 0.868 0.565 0.132
Hf has 6 F at 1.88–2.19 Å; Mo has 6 F at 1.82–1.84 Å.

The relaxation of S12 on the coarser k-mesh, printed by the script:
step   energy/eV  volume/Å³  force/(eV/Å)  pressure/GPa  cycles
   1  -531.05059    737.539        0.5464         2.063      12
   2  -531.07602    722.886        0.5653         2.485      11
   3  -531.21901    711.725        0.1736        -0.256      15
   4  -531.21808    708.446        0.1302        -0.322      13
   5  -531.24071    707.879        0.0464         0.094      26
   6  -531.24004    707.322        0.0577         0.065      18
   7  -531.24507    707.199        0.0161        -0.054      14
   8   -531.2406    701.443        0.0262         0.161      18
   9  -531.24485    704.687        0.0069         0.118      14

VASP's OSZICAR for S12, on the final 5×2×2 k-mesh:
       N       E                     dE             d eps       ncg     rms          rms(c)
DAV:   1    -0.531499852022E+03   -0.53150E+03   -0.11857E+01  8586   0.218E+01    0.540E+01
DAV:   2    -0.531243839188E+03    0.25601E+00   -0.99979E-01  9117   0.952E+00    0.344E+01
DAV:   3    -0.531275999852E+03   -0.32161E-01   -0.32114E-01  9675   0.288E+00    0.120E+00
DAV:   4    -0.531251247121E+03    0.24753E-01   -0.55722E-02  9801   0.225E+00    0.958E-01
DAV:   5    -0.531247246979E+03    0.40001E-02   -0.11948E-02  9882   0.728E-01    0.448E-01
DAV:   6    -0.531247007825E+03    0.23915E-03   -0.35789E-03 10143   0.312E-01    0.106E-01
DAV:   7    -0.531247019171E+03   -0.11346E-04   -0.18643E-04  9198   0.102E-01    0.645E-02
DAV:   8    -0.531246990024E+03    0.29147E-04   -0.42179E-05  4959   0.469E-02    0.183E-02
DAV:   9    -0.531246979478E+03    0.10546E-04   -0.23722E-05  4068   0.238E-02
   1 F= -.53124698E+03 E0= -.53124698E+03  d E =-.317272E-15

S13, as DFT relaxed it:
P-1; a 6.357, b 8.421, c 13.916, α 88.8, β 77.6, γ 77.0
Hf 2i 0.287 0.457 0.452
Mo 2i 0.334 0.775 0.064
Mo 2i 0.661 0.890 0.330
Mo 2i 0.996 0.673 0.796
F 2i 0.361 0.937 0.361
F 2i 0.670 0.733 0.240
F 2i 0.333 0.627 0.971
F 2i 0.031 0.827 0.095
F 2i 0.637 0.728 0.035
F 2i 0.334 0.924 0.159
F 2i 0.673 0.025 0.428
F 2i 0.961 0.827 0.308
F 2i 0.297 0.621 0.771
F 2i 0.306 0.280 0.174
F 2i 0.004 0.488 0.114
F 2i 0.000 0.831 0.704
F 2i 0.632 0.408 0.442
F 2i 0.636 0.733 0.633
F 2i 0.336 0.603 0.349
F 2i 0.995 0.639 0.497
F 2i 0.668 0.067 0.028
F 2i 0.329 0.958 0.763
F 2i 0.000 0.525 0.698
F 2i 0.338 0.615 0.155
F 2i 0.648 0.724 0.427
F 2i 0.992 0.823 0.890
Hf has 7 F at 1.89–2.30 Å; Mo has 6 F at 1.80–1.92 Å.

The relaxation of S13 on the coarser k-mesh, printed by the script:
step   energy/eV  volume/Å³  force/(eV/Å)  pressure/GPa  cycles
   1   -531.0967    729.244        0.5685         2.107      11
   2  -531.11337    714.754        0.5841         2.546      13
   3  -531.24914    709.974        0.0602        -0.144      11
   4  -531.24125    711.619        0.0601        -0.178      12
   5  -531.25382    711.107        0.0145        -0.056      12
   6  -531.25358    708.584        0.0204         0.054      13

VASP's OSZICAR for S13, on the final 4×3×2 k-mesh:
       N       E                     dE             d eps       ncg     rms          rms(c)
DAV:   1    -0.531981168446E+03   -0.53198E+03   -0.89042E+00  9590   0.177E+01    0.477E+01
DAV:   2    -0.531360768922E+03    0.62040E+00   -0.17481E+00 11710   0.106E+01    0.342E+01
DAV:   3    -0.532266248479E+03   -0.90548E+00   -0.23175E+00 11170   0.120E+01    0.686E+00
DAV:   4    -0.531237912609E+03    0.10283E+01   -0.10716E+00 11100   0.856E+00    0.262E+00
DAV:   5    -0.531268210751E+03   -0.30298E-01   -0.17950E-01 10960   0.169E+00    0.107E+00
DAV:   6    -0.531268067260E+03    0.14349E-03   -0.39646E-03 11630   0.396E-01    0.958E-01
DAV:   7    -0.531267840739E+03    0.22652E-03   -0.31947E-04 11020   0.129E-01    0.311E-01
DAV:   8    -0.531267656808E+03    0.18393E-03   -0.61495E-04 11660   0.198E-01    0.217E-01
DAV:   9    -0.531267672446E+03   -0.15639E-04   -0.15789E-04  9150   0.706E-02    0.113E-01
DAV:  10    -0.531267668620E+03    0.38266E-05   -0.46453E-06  4740   0.205E-02
   1 F= -.53126767E+03 E0= -.53126767E+03  d E =-.438046E-32

MoF4, as DFT relaxed it:
C2/c; a 14.466, b 9.701, c 7.599, α 90.0, β 102.0, γ 90.0
Mo 8f 0.003 0.265 0.497
Mo 8f 0.300 0.503 0.873
F 8f 0.114 0.151 0.999
F 8f 0.932 0.088 0.884
F 8f 0.308 0.423 0.627
F 8f 0.193 0.403 0.885
F 8f 0.936 0.588 0.885
F 8f 0.749 0.339 0.242
F 4e 0.000 0.820 0.750
F 8f 0.876 0.331 0.989
F 4e 0.000 0.666 0.250
Mo has 6 F at 1.83–2.07 Å.

The relaxation of MoF4 on the coarser k-mesh, printed by the script:
step   energy/eV  volume/Å³  force/(eV/Å)  pressure/GPa  cycles
   1   -408.5189    516.343        1.0963         3.337      21
   2  -408.55847    506.083        1.1023         3.826      12
   3  -408.92399    507.768        0.6396         2.368      13
   4  -409.12691    517.932        0.1906         0.526      13
   5  -409.14631    527.412        0.1283        -0.153      13
   6  -409.16679    523.101        0.0681         0.022      11
   7  -409.16583    521.494        0.0346         0.052      13

VASP's OSZICAR for MoF4, on the final 3×3×3 k-mesh:
       N       E                     dE             d eps       ncg     rms          rms(c)
DAV:   1     0.622898460920E+04    0.62290E+04   -0.20330E+05  8944   0.194E+03
DAV:   2     0.357701869582E+03   -0.58713E+04   -0.53850E+04  9584   0.123E+03
DAV:   3    -0.576964583423E+03   -0.93467E+03   -0.91465E+03 13872   0.417E+02
DAV:   4    -0.618126277275E+03   -0.41162E+02   -0.39522E+02 13800   0.103E+02
DAV:   5    -0.620232985811E+03   -0.21067E+01   -0.19788E+01 13920   0.181E+01
DAV:   6    -0.620424722397E+03   -0.19174E+00   -0.18298E+00 13920   0.455E+00    0.434E+01
DAV:   7    -0.424187523435E+03    0.19624E+03   -0.32357E+01 12320   0.437E+01    0.276E+01
DAV:   8    -0.407992351630E+03    0.16195E+02   -0.96821E+01 15120   0.510E+01    0.168E+01
DAV:   9    -0.408897020827E+03   -0.90467E+00   -0.90813E+00 13012   0.172E+01    0.139E+01
DAV:  10    -0.409413221677E+03   -0.51620E+00   -0.14565E+00 13936   0.599E+00    0.107E+01
DAV:  11    -0.409075997807E+03    0.33722E+00   -0.23518E+00 13450   0.121E+01    0.344E+00
DAV:  12    -0.409162184278E+03   -0.86186E-01   -0.28291E-01 12816   0.321E+00    0.108E+00
DAV:  13    -0.409159022604E+03    0.31617E-02   -0.38693E-02 12962   0.108E+00    0.558E-01
DAV:  14    -0.409160893412E+03   -0.18708E-02   -0.79226E-03 13264   0.742E-01    0.220E-01
DAV:  15    -0.409161646967E+03   -0.75355E-03   -0.15663E-03 13256   0.262E-01    0.169E-01
DAV:  16    -0.409161484696E+03    0.16227E-03   -0.11591E-03 12936   0.229E-01    0.495E-02
DAV:  17    -0.409161510269E+03   -0.25573E-04   -0.10782E-04 10304   0.704E-02    0.315E-02
DAV:  18    -0.409161503791E+03    0.64781E-05   -0.12658E-05  5360   0.325E-02
   1 F= -.40916150E+03 E0= -.40916150E+03  d E =-.414109E-28  mag=    16.0000

MoF5, as DFT relaxed it:
C2/m; a 9.349, b 14.075, c 4.918, α 90.0, β 98.9, γ 90.0
Mo 4g 0.500 0.293 0.000
Mo 4i 0.739 0.000 0.257
F 4i 0.871 0.000 0.571
F 4i 0.658 0.000 0.897
F 8j 0.625 0.905 0.362
F 8j 0.873 0.898 0.132
F 8j 0.613 0.312 0.331
F 8j 0.382 0.203 0.124
Mo has 6 F at 1.82–2.06 Å.

The relaxation of MoF5 on the coarser k-mesh, printed by the script:
step   energy/eV  volume/Å³  force/(eV/Å)  pressure/GPa  cycles
   1  -227.42197    336.097        0.3193        -0.083      20
   2  -227.44025    329.417        0.3226         0.315      13
   3  -227.47198    322.533        0.1591         0.342      12
   4  -227.47946    319.037        0.0539          0.14      13
   5  -227.47998    319.699        0.0234         -0.03      12

VASP's OSZICAR for MoF5, on the final 5×3×3 k-mesh:
       N       E                     dE             d eps       ncg     rms          rms(c)
DAV:   1     0.358981104991E+04    0.35898E+04   -0.11738E+05  8424   0.187E+03
DAV:   2     0.198421373270E+03   -0.33914E+04   -0.30841E+04  9440   0.118E+03
DAV:   3    -0.336526253115E+03   -0.53495E+03   -0.52592E+03 13328   0.398E+02
DAV:   4    -0.356676301544E+03   -0.20150E+02   -0.19701E+02 13144   0.970E+01
DAV:   5    -0.357384410778E+03   -0.70811E+00   -0.68858E+00 13312   0.149E+01
DAV:   6    -0.357424710979E+03   -0.40300E-01   -0.39748E-01 13304   0.329E+00    0.375E+01
DAV:   7    -0.238379779833E+03    0.11904E+03   -0.17014E+01 12816   0.452E+01    0.222E+01
DAV:   8    -0.228032334554E+03    0.10347E+02   -0.60168E+01 15320   0.583E+01    0.156E+01
DAV:   9    -0.227446172780E+03    0.58616E+00   -0.75753E+00 12688   0.219E+01    0.118E+01
DAV:  10    -0.228079695935E+03   -0.63352E+00   -0.64323E-01 13728   0.735E+00    0.111E+01
DAV:  11    -0.227409657935E+03    0.67004E+00   -0.16649E+00 13840   0.138E+01    0.418E+00
DAV:  12    -0.227494605982E+03   -0.84948E-01   -0.60284E-01 12312   0.561E+00    0.161E+00
DAV:  13    -0.227477534898E+03    0.17071E-01   -0.92091E-02 12904   0.279E+00    0.431E-01
DAV:  14    -0.227479775914E+03   -0.22410E-02   -0.10425E-02 12352   0.672E-01    0.220E-01
DAV:  15    -0.227479690284E+03    0.85631E-04   -0.42281E-04 13152   0.218E-01    0.117E-01
DAV:  16    -0.227479723873E+03   -0.33589E-04   -0.15553E-04 12560   0.791E-02    0.916E-02
DAV:  17    -0.227479686439E+03    0.37434E-04   -0.26630E-04 12224   0.133E-01    0.120E-02
DAV:  18    -0.227479686521E+03   -0.82066E-07   -0.12497E-05  5680   0.371E-02
   1 F= -.22747969E+03 E0= -.22747969E+03  d E =-.957253E-12  mag=     4.0002

HfF4, as DFT relaxed it:
P21/c; a 5.517, b 5.539, c 7.885, α 90.0, β 106.6, γ 90.0
Hf 4e 0.788 0.330 0.329
F 4e 0.142 0.341 0.524
F 4e 0.001 0.537 0.206
F 4e 0.476 0.536 0.231
F 4e 0.681 0.247 0.548
Hf has 8 F at 2.02–2.17 Å.

The relaxation of HfF4 on the coarser k-mesh, printed by the script:
step   energy/eV  volume/Å³  force/(eV/Å)  pressure/GPa  cycles
   1  -317.74361      236.2        0.0603        -2.578      10
   2  -317.78345    231.146        0.0228         0.035      10
   3  -317.78389    230.843        0.0048        -0.024      11

VASP's OSZICAR for HfF4, on the final 5×4×3 k-mesh:
       N       E                     dE             d eps       ncg     rms          rms(c)
DAV:   1    -0.317996614694E+03   -0.31800E+03   -0.67439E+00  6606   0.145E+01    0.752E+01
DAV:   2    -0.317800532217E+03    0.19608E+00   -0.50945E-01  7560   0.598E+00    0.498E+01
DAV:   3    -0.317795155669E+03    0.53765E-02   -0.18087E-01  7320   0.185E+00    0.599E+00
DAV:   4    -0.317784492715E+03    0.10663E-01   -0.35782E-02  7440   0.144E+00    0.442E-01
DAV:   5    -0.317784290539E+03    0.20218E-03   -0.33073E-03  7600   0.382E-01    0.761E-01
DAV:   6    -0.317784251450E+03    0.39089E-04   -0.15453E-04  7712   0.999E-02    0.260E-01
DAV:   7    -0.317784228061E+03    0.23389E-04   -0.39529E-06  4080   0.204E-02    0.195E-01
DAV:   8    -0.317784234131E+03   -0.60701E-05   -0.17905E-06  3240   0.140E-02    0.101E-01
DAV:   9    -0.317784230171E+03    0.39607E-05   -0.56732E-07  3200   0.764E-03
   1 F= -.31778423E+03 E0= -.31778423E+03  d E =-.111343E-37
